# A search for the easiest hydrolysis for S1: Lu2Cr3I12F3

Its self-consistent runs, the preliminary ones and those for corrections included. Energies and band edges depend on the program, functional, cutoff and k-points
| Program | Functional | Cutoff (eV) | Cell | Å³/atom | k-points | Energy (eV) | Pressure (GPa) | Largest force (eV/Å) |
| --- | --- | --- | --- | --- | --- | --- | --- | --- |
| VASP | r2scan+rvv10 (spin) | 500 | Cr2I6 | 38.017 | 4 | −184.02328 |  | 0.0272 |
| VASP | r2scan+rvv10 (spin) | 600 | Cr2I6 | 34.283 | 4 | −184.17204 | 0.036 | 0.0084 |
| VASP | r2scan+rvv10 (spin) | 600 | Cr2I6 | 34.304 | 4 | −184.17276 | 0.004 | 0.0015 |
| VASP | r2scan+rvv10 (spin) | 500 | Cr2I6 | 34.304 | 4 | −184.08485 |  | 0.0154 |
| VASP | r2scan+rvv10 (spin) | 500 | Cr2I6 | 34.304 | 4 | −184.13280 |  | 0.0036 |
| VASP | r2scan+rvv10 (spin) | 500 | Cr4I12 | 34.304 | 4 | −368.24765 |  | 0.0143 |
| VASP | r2scan+rvv10 (spin) | 500 | Cr2I6 | 34.304 | 8 | −184.13036 |  | 0.0064 |
| VASP | r2scan+rvv10 (spin) | 500 | Cr4I12 | 34.304 | 4 | −368.16455 |  | 0.0209 |
| VASP | r2scan+rvv10 (spin) | 600 | Cr2I6 | 34.304 | 18 | −184.16896 | 0.007 | 0.0025 |
| VASP | r2scan+rvv10 (spin) | 500 | Cr2I6 | 38.017 | 14 | −184.02242 |  | 0.0258 |
| VASP | r2scan+rvv10 (spin) | 500 | Cr2I6 | 38.017 | 14 | −183.98280 |  | 0.0087 |
| VASP | r2scan+rvv10 (spin) | 500 | Cr4I12 | 38.017 | 8 | −368.03999 |  | 0.0269 |
| VASP | r2scan+rvv10 (spin) | 500 | Lu4F12 | 11.794 | 10 | −253.84301 |  | 0.1122 |
| VASP | r2scan+rvv10 | 600 | Lu4F12 | 11.367 | 10 | −253.97538 | 0.053 | 0.0109 |
| VASP | r2scan+rvv10 | 600 | Lu4F12 | 11.374 | 10 | −253.97363 | −0.239 | 0.0109 |
| VASP | r2scan+rvv10 | 600 | Lu4F12 | 11.374 | 30 | −253.97391 | −0.344 | 0.0108 |
| VASP | r2scan+rvv10 (spin) | 500 | Lu2I6 | 43.839 | 4 | −232.92899 |  | 0.0352 |
| VASP | r2scan+rvv10 | 600 | Lu2I6 | 40.850 | 4 | −232.99823 | −0.004 | 0.0019 |
| VASP | r2scan+rvv10 | 600 | Lu2I6 | 40.850 | 14 | −232.99900 | −0.018 | 0.0018 |
| VASP | r2scan+rvv10 (spin) | 500 | Cr2I6 | 38.572 | 10 | −183.99673 |  | 0.0226 |
| VASP | r2scan+rvv10 (spin) | 600 | Cr2I6 | 34.518 | 7 | −184.16519 | −0.006 | 0.0035 |
| VASP | r2scan+rvv10 (spin) | 600 | Cr2I6 | 34.513 | 7 | −184.16485 | 0.008 | 0.0008 |
| VASP | r2scan+rvv10 (spin) | 500 | Cr2I6 | 34.513 | 10 | −184.08229 |  | 0.0197 |
| VASP | r2scan+rvv10 (spin) | 500 | Cr2I6 | 34.513 | 10 | −184.12446 |  | 0.0043 |
| VASP | r2scan+rvv10 (spin) | 500 | Cr4I12 | 34.513 | 6 | −368.19960 |  | 0.0233 |
| VASP | r2scan+rvv10 (spin) | 500 | Cr2I6 | 34.513 | 11 | −184.12000 |  | 0.0059 |
| VASP | r2scan+rvv10 (spin) | 500 | Cr4I12 | 34.513 | 7 | −368.17442 |  | 0.0215 |
| VASP | r2scan+rvv10 (spin) | 500 | Cr2I6 | 34.513 | 10 | −184.12384 |  | 0.0040 |
| VASP | r2scan+rvv10 (spin) | 500 | Cr4I12 | 34.513 | 6 | −368.24716 |  | 0.0063 |
| VASP | r2scan+rvv10 (spin) | 500 | Cr2I6 | 34.513 | 11 | −184.12416 |  | 0.0025 |
| VASP | r2scan+rvv10 (spin) | 600 | Cr2I6 | 34.513 | 30 | −184.16492 | 0.005 | 0.0025 |
| VASP | r2scan+rvv10 (spin) | 500 | Cr2I6 | 38.572 | 16 | −183.99683 |  | 0.0221 |
| VASP | r2scan+rvv10 (spin) | 500 | Cr2I6 | 38.572 | 16 | −183.95873 |  | 0.0175 |
| VASP | r2scan+rvv10 (spin) | 500 | Cr4I12 | 38.572 | 12 | −367.99665 |  | 0.0225 |
| VASP | r2scan+rvv10 (spin) | 500 | Cr2I6 | 38.572 | 22 | −183.99695 |  | 0.0221 |
| VASP | r2scan+rvv10 | 600 | O1H2 | 650.000 | 1 | −15.06425 | −0.002 | 0.0013 |
| VASP | r2scan+rvv10 | 600 | O1H2 | 650.000 | 1 | −15.06427 | −0.002 | 0.0012 |
| VASP | r2scan+rvv10 | 600 | H1I1 | 975.000 | 1 | −27.42245 | 0.003 | 0.0047 |
| VASP | r2scan+rvv10 | 600 | H1I1 | 975.000 | 1 | −27.42405 | −0.000 | 0.0124 |
| VASP | r2scan+rvv10 (spin) | 500 | Lu2I2O2 | 23.223 | 9 | −152.43005 |  | 0.3297 |
| VASP | r2scan+rvv10 | 600 | Lu2I2O2 | 22.782 | 9 | −152.45157 | 0.031 | 0.0218 |
| VASP | r2scan+rvv10 | 600 | Lu2I2O2 | 22.782 | 26 | −152.45273 | 0.027 | 0.0218 |
| VASP | r2scan+rvv10 (spin) | 500 | Cr2I2O2 | 20.364 | 15 | −102.25844 |  | 0.1126 |
| VASP | r2scan+rvv10 (spin) | 600 | Cr2I2O2 | 19.900 | 15 | −102.30593 | −0.005 | 0.0089 |
| VASP | r2scan+rvv10 (spin) | 600 | Cr2I2O2 | 19.900 | 52 | −102.30601 | 0.061 | 0.0112 |
| VASP | r2scan+rvv10 | 500 | Cr2I2O2 | 19.900 | 24 | −97.54999 |  | 1.1957 |
| VASP | r2scan+rvv10 (spin) | 500 | Cr2I2O2 | 19.900 | 24 | −102.27437 |  | 0.0214 |
| VASP | r2scan+rvv10 (spin) | 500 | Cr2I2O2 | 19.900 | 24 | −102.28513 |  | 0.2005 |
| VASP | r2scan+rvv10 (spin) | 500 | Cr4I4O4 | 19.900 | 20 | −204.49881 |  | 0.2185 |
| VASP | r2scan+rvv10 (spin) | 500 | Cr2I2O2 | 19.900 | 30 | −102.27445 |  | 0.0211 |
| VASP | r2scan+rvv10 (spin) | 500 | Cr4I4O4 | 19.900 | 15 | −204.55853 |  | 0.0358 |
| VASP | r2scan+rvv10 (spin) | 600 | Cr2I2O2 | 19.836 | 12 | −102.30420 | −0.032 | 0.0154 |
| VASP | r2scan+rvv10 (spin) | 600 | Cr2I2O2 | 19.836 | 42 | −102.32102 | 0.009 | 0.0172 |
